# Inelastic neutron scattering: K4TlSb6AuO18, polymorph S28

The nominal charges in K4TlSb6AuO18 are K +1, Tl +1, Sb +5, Au +1 and O -2.

Inelastic neutron scattering of polymorph S28: peaks of a powder's coherent one-phonon spectrum at 20 K, from the learned potential's phonons, averaged over Q from 2 to 10 1/Å
A peak is a bin, 1.23 meV wide, that stands over three combined standard errors above the dip between it and any higher one. The search starts after the first bin that lies wholly above 0.1 THz, and at most the ten highest are listed.
| Energy (meV) | THz | S (fm² per meV and atom) | Standard error of S over ten batches of directions |
| --- | --- | --- | --- |
| 6.7 | 1.63 | 0.0892 | ±0.0022 |
| 20.2 | 4.89 | 0.0442 | ±0.0008 |
| 26.4 | 6.37 | 0.0775 | ±0.0010 |
| 33.7 | 8.15 | 0.0707 | ±0.0007 |
| 42.3 | 10.23 | 0.0292 | ±0.0007 |
| 61.9 | 14.97 | 0.0289 | ±0.0006 |
| 64.4 | 15.56 | 0.0314 | ±0.0005 |
| 69.3 | 16.75 | 0.0424 | ±0.0004 |
| 82.7 | 20.01 | 0.0661 | ±0.0009 |
| 86.4 | 20.90 | 0.0344 | ±0.0007 |

Limits and warnings
The bars cover the sampling alone. Incoherent scattering, absorption, scattering by several phonons and the modes' widths are left out, as is which Q and E an instrument can reach.
With the force constants interpolated between the supercell's own wave vectors, S28 has imaginary modes down to 0.54i THz, which are left out of any sum that meets them. At q = (0, 0, 1/2) in the conventional cell's reciprocal axes, interpolation gives 0.54i THz, and a supercell that holds that wave vector gives 0.62 THz. So that mode is an artefact of the interpolation. False softness tends to overstate the atoms' thermal motion, and makes other values that hang on the lowest modes less sure.
For Tl in S28 54% of the rms force isn't harmonic at 600 K, so that element's motion is rough from there.
No separate long-range electric term is added to the phonons, so the splitting of longitudinal from transverse optical modes is missing at Γ and rough near it.

Wall time and hardware
The phonons, the pair distributions and the neutron spectra together, in the learned potential, for S28 (60 atoms in the cell): 120 s on one H100 and 20 CPU cores, both shared with up to five other calculations.
